# Phonons of TiSO5 in DFT: Ti2Sn3S7O28

Calculated with VASP (r²SCAN+rVV10) and phonopy.

## The displacements

| Run | Atom | Displacement (Å) | Energy above the undisplaced cell (meV) | Restoring force over displacement (eV/Å²) | Electronic steps |
| --- | --- | --- | --- | --- | --- |
| 1 | O 1 | 0.0149 −0.0133 0.0001 | 10.09 | 52.658 | 11 |
| 2 | O 1 | 0.0149 0.0133 0.0001 | 2.65 | 14.661 | 11 |
| 3 | O 1 | 0.0092 0.0000 0.0177 | 3.55 | 19.203 | 11 |
| 4 | O 4 | 0.0149 −0.0133 0.0001 | 2.84 | 14.342 | 11 |
| 5 | O 4 | 0.0149 0.0133 0.0001 | 9.47 | 47.581 | 11 |
| 6 | O 4 | 0.0092 0.0000 0.0177 | 3.83 | 19.107 | 11 |
| 7 | O 13 | 0.0149 −0.0133 0.0001 | 2.04 | 11.731 | 11 |
| 8 | O 13 | 0.0149 0.0133 0.0001 | 2.04 | 11.633 | 11 |
| 9 | O 13 | 0.0092 0.0000 0.0177 | 7.80 | 41.286 | 11 |
| 10 | O 16 | 0.0149 −0.0133 0.0001 | 2.26 | 11.505 | 11 |
| 11 | O 16 | 0.0149 0.0133 0.0001 | 2.18 | 11.513 | 11 |
| 12 | O 16 | 0.0092 0.0000 0.0177 | 9.01 | 44.769 | 11 |
| 13 | O 25 | 0.0149 −0.0133 0.0001 | 2.77 | 14.610 | 11 |
| 14 | O 25 | 0.0149 0.0133 0.0001 | 5.36 | 29.103 | 11 |
| 15 | O 25 | 0.0092 0.0000 0.0177 | 4.19 | 21.634 | 11 |
| 16 | O 28 | 0.0149 −0.0133 0.0001 | 5.73 | 28.388 | 11 |
| 17 | O 28 | 0.0149 0.0133 0.0001 | 2.61 | 14.959 | 11 |
| 18 | O 28 | 0.0092 0.0000 0.0177 | 4.13 | 22.670 | 11 |
| 19 | O 37 | 0.0149 −0.0133 0.0001 | 1.15 | 6.011 | 11 |
| 20 | O 37 | 0.0149 0.0133 0.0001 | 3.28 | 19.906 | 11 |
| 21 | O 37 | 0.0092 0.0000 0.0177 | 2.14 | 11.326 | 11 |
| 22 | O 40 | 0.0149 −0.0133 0.0001 | 4.47 | 21.907 | 11 |
| 23 | O 40 | 0.0149 0.0133 0.0001 | 0.82 | 5.622 | 11 |
| 24 | O 40 | 0.0092 0.0000 0.0177 | 1.59 | 9.157 | 11 |
| 25 | O 49 | 0.0149 −0.0133 0.0001 | 9.28 | 49.731 | 11 |
| 26 | O 49 | 0.0149 0.0133 0.0001 | 1.40 | 8.237 | 11 |
| 27 | O 49 | 0.0092 0.0000 0.0177 | 2.59 | 14.523 | 11 |
| 28 | O 52 | 0.0149 −0.0133 0.0001 | 1.38 | 8.059 | 11 |
| 29 | O 52 | 0.0149 0.0133 0.0001 | 9.09 | 44.292 | 11 |
| 30 | O 52 | 0.0092 0.0000 0.0177 | 2.66 | 14.337 | 11 |
| 31 | S 61 | 0.0149 −0.0133 0.0001 | 13.32 | 66.109 | 11 |
| 32 | S 61 | 0.0149 0.0133 0.0001 | 15.63 | 80.330 | 11 |
| 33 | S 61 | 0.0092 0.0000 0.0177 | 14.73 | 75.253 | 11 |
| 34 | S 64 | 0.0149 −0.0133 0.0001 | 15.17 | 75.891 | 11 |
| 35 | S 64 | 0.0149 0.0133 0.0001 | 13.89 | 71.627 | 11 |
| 36 | S 64 | 0.0092 0.0000 0.0177 | 15.33 | 77.182 | 11 |
| 37 | Ti 73 | 0.0149 −0.0133 0.0001 | 5.07 | 28.513 | 11 |
| 38 | Ti 73 | 0.0149 0.0133 0.0001 | 4.91 | 22.648 | 11 |
| 39 | Ti 73 | 0.0092 0.0000 0.0177 | 3.96 | 19.731 | 11 |
| 40 | Ti 79 | 0.0149 −0.0133 0.0001 | 4.39 | 22.517 | 11 |
| 41 | Ti 79 | 0.0149 0.0133 0.0001 | 3.67 | 18.976 | 11 |
| 42 | Ti 79 | 0.0092 0.0000 0.0177 | 3.69 | 19.909 | 11 |
| 43 | O 1 | −0.0149 0.0133 −0.0001 | 9.57 | 47.766 | 11 |
| 44 | O 1 | −0.0149 −0.0133 −0.0001 | 2.78 | 14.481 | 11 |
| 45 | O 1 | −0.0092 0.0000 −0.0177 | 3.63 | 18.728 | 11 |
| 46 | O 4 | −0.0149 0.0133 −0.0001 | 2.54 | 14.547 | 11 |
| 47 | O 4 | −0.0149 −0.0133 −0.0001 | 10.14 | 52.545 | 11 |
| 48 | O 4 | −0.0092 0.0000 −0.0177 | 3.52 | 19.623 | 11 |
| 49 | O 13 | −0.0149 0.0133 −0.0001 | 2.24 | 11.700 | 11 |
| 50 | O 13 | −0.0149 −0.0133 −0.0001 | 2.22 | 11.682 | 11 |
| 51 | O 13 | −0.0092 0.0000 −0.0177 | 8.95 | 44.506 | 11 |
| 52 | O 16 | −0.0149 0.0133 −0.0001 | 1.93 | 11.451 | 11 |
| 53 | O 16 | −0.0149 −0.0133 −0.0001 | 2.03 | 11.505 | 11 |
| 54 | O 16 | −0.0092 0.0000 −0.0177 | 7.83 | 41.511 | 11 |
| 55 | O 25 | −0.0149 0.0133 −0.0001 | 2.70 | 14.751 | 11 |
| 56 | O 25 | −0.0149 −0.0133 −0.0001 | 5.73 | 28.370 | 11 |
| 57 | O 25 | −0.0092 0.0000 −0.0177 | 4.23 | 22.470 | 11 |
| 58 | O 28 | −0.0149 0.0133 −0.0001 | 5.39 | 29.187 | 11 |
| 59 | O 28 | −0.0149 −0.0133 −0.0001 | 2.95 | 14.838 | 11 |
| 60 | O 28 | −0.0092 0.0000 −0.0177 | 4.38 | 21.871 | 11 |
| 61 | O 37 | −0.0149 0.0133 −0.0001 | 0.87 | 6.092 | 11 |
| 62 | O 37 | −0.0149 −0.0133 −0.0001 | 4.07 | 18.855 | 11 |
| 63 | O 37 | −0.0092 0.0000 −0.0177 | 1.92 | 10.951 | 11 |
| 64 | O 40 | −0.0149 0.0133 −0.0001 | 4.20 | 23.468 | 11 |
| 65 | O 40 | −0.0149 −0.0133 −0.0001 | 1.01 | 5.529 | 11 |
| 66 | O 40 | −0.0092 0.0000 −0.0177 | 1.73 | 9.416 | 11 |
| 67 | O 49 | −0.0149 0.0133 −0.0001 | 9.10 | 44.347 | 11 |
| 68 | O 49 | −0.0149 −0.0133 −0.0001 | 1.47 | 8.119 | 11 |
| 69 | O 49 | −0.0092 0.0000 −0.0177 | 2.90 | 14.948 | 11 |
| 70 | O 52 | −0.0149 0.0133 −0.0001 | 1.47 | 8.178 | 11 |
| 71 | O 52 | −0.0149 −0.0133 −0.0001 | 9.25 | 49.534 | 11 |
| 72 | O 52 | −0.0092 0.0000 −0.0177 | 2.60 | 13.988 | 11 |
| 73 | S 61 | −0.0149 0.0133 −0.0001 | 13.90 | 72.079 | 11 |
| 74 | S 61 | −0.0149 −0.0133 −0.0001 | 15.10 | 75.420 | 11 |
| 75 | S 61 | −0.0092 0.0000 −0.0177 | 15.47 | 77.762 | 11 |
| 76 | S 64 | −0.0149 0.0133 −0.0001 | 15.74 | 80.729 | 11 |
| 77 | S 64 | −0.0149 −0.0133 −0.0001 | 13.17 | 65.764 | 11 |
| 78 | S 64 | −0.0092 0.0000 −0.0177 | 14.62 | 74.614 | 11 |
| 79 | Ti 73 | −0.0149 0.0133 −0.0001 | 5.63 | 26.946 | 11 |
| 80 | Ti 73 | −0.0149 −0.0133 −0.0001 | 3.95 | 23.654 | 11 |
| 81 | Ti 73 | −0.0092 0.0000 −0.0177 | 3.53 | 19.753 | 11 |
| 82 | Ti 79 | −0.0149 0.0133 −0.0001 | 4.22 | 22.550 | 11 |
| 83 | Ti 79 | −0.0149 −0.0133 −0.0001 | 3.53 | 19.038 | 11 |
| 84 | Ti 79 | −0.0092 0.0000 −0.0177 | 3.90 | 20.053 | 11 |

## The run that the report quotes

```
DAV:   5    -0.809137290656E+03    0.61666E-02   -0.53171E-02  1344   0.152E+00    0.540E-01
DAV:   6    -0.809138203515E+03   -0.91286E-03   -0.11425E-02  1400   0.601E-01    0.252E-01
DAV:   7    -0.809137467827E+03    0.73569E-03   -0.16942E-03  1384   0.285E-01    0.852E-02
DAV:   8    -0.809137489396E+03   -0.21569E-04   -0.18027E-03  1400   0.164E-01    0.629E-02
DAV:   9    -0.809137471091E+03    0.18305E-04   -0.11599E-04  1304   0.699E-02    0.415E-02
DAV:  10    -0.809137456546E+03    0.14545E-04   -0.12321E-04  1264   0.452E-02    0.639E-03
DAV:  11    -0.809137455869E+03    0.67703E-06   -0.49354E-06   624   0.176E-02
   1 F= -.80913746E+03 E0= -.80913746E+03  d E =-.315418E-33
```

```
  FREE ENERGIE OF THE ION-ELECTRON SYSTEM (eV)
  ---------------------------------------------------
  free  energy   TOTEN  =      -809.13745587 eV

  energy  without entropy=     -809.13745587  energy(sigma->0) =     -809.13745587
 POSITION                                       TOTAL-FORCE (eV/Angst)
 -----------------------------------------------------------------------------------
      7.46617     -4.79575      3.91686        -0.001341      0.005656      0.002169
     10.01589      2.04806      3.92706         0.000199      0.000980      0.004282
      4.91645      2.04806      3.90666         0.014142      0.000201      0.014902
      7.72285     -4.78095      0.86954         0.009959      0.013500     -0.011185
     10.27258      2.06285      0.87974        -0.000599      0.005901     -0.008645
      5.17313      2.06285      0.85934        -0.327128     -0.081836     -0.182653
     10.17516     -2.06285      5.58621        -0.012079      0.001610     -0.003341
     12.72489      4.78095      5.59641        -0.001493     -0.008063     -0.006123
     15.27461     -2.06285      5.60661        -0.000133     -0.011056     -0.005239
      9.91849     -2.04806      8.63353         0.004740      0.005556     -0.002993
     12.46821      4.79575      8.64373         0.024603      0.017969     -0.007517
     15.01794     -2.04806      8.65393        -0.008963     -0.012653      0.002856
      6.47781     -0.93056      0.74109         0.010914     -0.007901      0.010814
      9.02754      5.91325      0.75129         0.000600      0.000102      0.000814
     11.57726     -0.93056      0.76149         0.001451     -0.001063      0.012954
      8.72929     -0.92710      4.03676        -0.007006      0.005765     -0.011368
      3.62984     -0.92710      4.01636        -0.007069     -0.000993     -0.008148
     13.82874     -0.92710      4.05716        -0.006298      0.003092     -0.013111
     11.18160     -5.91670      8.75343        -0.003696     -0.002513     -0.015759
     13.73133      0.92710      8.76363        -0.006537     -0.006656     -0.019905
      8.63188      0.92710      8.74323        -0.087557     -0.218652     -0.634202
     16.57929      0.93056      5.48836         0.006978      0.000937      0.022827
     11.47985      0.93056      5.46796         0.004175     -0.000196      0.017298
      6.38040      0.93056      5.44756         0.021935     -0.002959      0.054230
      3.66528      0.44056      1.66805        -0.022033      0.291594     -0.404880
     13.86418      0.44056      1.70885         0.009482      0.015600     -0.007766
      8.76473      0.44056      1.68845         0.007208      0.003512     -0.001714
      8.98276     -6.41110      3.10130        -0.012188      0.019692      0.019936
     11.53248      0.43271      3.11150        -0.002759      0.016733      0.011344
      6.43303      0.43271      3.09110         0.006292      0.012678      0.021140
      6.33562     -0.43271      7.79757         0.018145      0.011917      0.001502
     16.53452     -0.43271      7.83837        -0.004946     -0.014849      0.010318
     11.43507     -0.43271      7.81797        -0.006550     -0.014701      0.008688
      8.66732     -0.44056      6.39491         0.002152      0.008195      0.012046
     11.21704      6.40324      6.40511         0.006536     -0.009228     -0.001293
     13.76677     -0.44056      6.41531         0.007067     -0.011028     -0.003618
      6.54515     -2.33444      3.25428         0.016093      0.026972     -0.014992
      9.09488      4.50936      3.26448        -0.007912     -0.002335      0.018315
     11.64460     -2.33444      3.27468         0.007523      0.022472     -0.005427
      8.65967     -2.33130      1.52399         0.008796     -0.008045     -0.013211
      3.56022     -2.33130      1.50359        -0.001641     -0.008014     -0.006787
      6.10995      4.51250      1.51379        -0.008418      0.033827      0.017341
     11.11198     -4.51250      6.24065        -0.005544     -0.014137      0.009504
     13.66170      2.33130      6.25085        -0.001671     -0.009260     -0.000140
      8.56226      2.33130      6.23045        -0.022435     -0.051847      0.055718
     16.64664      2.33444      8.00155         0.012252     -0.023886     -0.012278
     11.54719      2.33444      7.98115         0.021396     -0.036802     -0.038533
     14.09692     -4.50936      7.99135         0.037746     -0.050398     -0.019380
     10.47998     -4.28478      0.90858        -0.120699      0.071779     -0.100613
      5.38054     -4.28478      0.88818         0.016613     -0.009078      0.001796
      7.93026      2.55903      0.89838         0.023264     -0.014077      0.002272
      9.80477     -4.28051      3.87833        -0.009439     -0.007289      0.005670
     12.35449      2.56330      3.88853        -0.008024     -0.011071      0.004127
      7.25505      2.56330      3.86813         0.001097     -0.009206      0.012842
     14.80681      4.28051      8.60519        -0.006635      0.017102     -0.001055
      9.70736      4.28051      8.58479        -0.024178      0.021562     -0.004382
     12.25708     -2.56330      8.59499        -0.000141      0.004293      0.002707
      7.83285     -2.55903      5.60484         0.014583      0.015990      0.004830
     10.38257      4.28478      5.61504         0.005449      0.002281      0.004124
     12.93230     -2.55903      5.62524         0.012500      0.008747      0.004725
      3.82587      1.47972      0.65763         0.658833     -0.062786      1.421873
      6.38482     -5.36408      0.68557        -0.018039     -0.002345      0.015194
      8.93455      1.47972      0.69577        -0.013561      0.018913      0.012834
      8.81025     -5.37020      4.08544         0.009085     -0.008908     -0.021322
     11.35998      1.47360      4.09564         0.004469      0.001197     -0.013225
      6.26053      1.47360      4.07524        -0.025882      0.008841     -0.053895
     13.81229      5.37020      8.81230        -0.026112     -0.037108      0.015859
     16.36201     -1.47360      8.82250         0.024575      0.003445     -0.008085
     11.26256     -1.47360      8.80210         0.001297      0.001499      0.005157
      8.83714     -1.47972      5.40224         0.004532     -0.029308     -0.003057
     11.38686      5.36408      5.41244        -0.001720      0.000620      0.000221
     13.93659     -1.47972      5.42264        -0.006247     -0.002641      0.006220
      7.63024     -1.20495      2.36378        -0.024594     -0.018851     -0.002837
     10.17997      5.63886      2.37398         0.048249      0.034312     -0.041068
     12.72969     -1.20495      2.38418         0.005377     -0.050065     -0.016071
     10.08255     -5.63886      7.08044        -0.008032      0.036319     -0.014962
     12.63227      1.20495      7.09064        -0.008612      0.048310      0.001292
      7.53283      1.20495      7.07024        -0.083070      0.046967     -0.178964
     16.37575      3.40226      9.44538        -0.012936      0.001211      0.025345
     11.27630      3.40226      9.42498        -0.060982     -0.069224      0.060954
     13.82603     -3.44154      9.43518        -0.058891      0.056946      0.023400
      6.27426     -3.40226      4.69812        -0.009667     -0.008673      0.011591
      8.82399      3.44154      4.70832         0.002732      0.035525     -0.041609
     11.37371     -3.40226      4.71852         0.000421     -0.010618     -0.010679
 -----------------------------------------------------------------------------------
    total drift:                               -0.010007      0.000659      0.000783
```

## Frequencies at the wave vectors that the supercell holds, in THz

(0.333, −0.333, −0.333): 2.21 2.41 2.81 2.88 3.14 3.39 3.49 3.58 3.92 4.19 4.65 4.93 4.95 5.21 5.24 5.60 5.76 5.91 6.06 6.55 6.72 6.77 7.01 7.29 7.38 7.64 7.81 7.93 8.25 8.26 8.44 8.87 8.98 9.06 9.52 9.98 10.04 10.19 10.49 11.29 12.03 12.26 12.45 12.65 13.05 13.09 14.25 14.58 14.67 14.79 15.88 16.05 17.31 17.44 17.65 17.82 18.01 18.95 19.12 19.33 19.35 19.56 19.63 19.81 19.84 20.69 24.36 25.60 29.97 29.99 31.15 31.29 31.73 31.78 32.12 32.42 32.63 32.82 34.91 35.04 35.67 36.41 37.82 37.84
